# Thermal conductivity of the lattice: PtPb3Cl10, polymorph S3

The nominal charges in PtPb3Cl10 are Pt +4, Pb +2 and Cl -1.

Thermal conductivity of the lattice of polymorph S3, from three-phonon and isotope scattering in the learned potential (phono3py, relaxation times, with the terms between branches)
| T (K) | Mean over directions (W/(m K)) | Share from coherence between branches |
| --- | --- | --- |
| 100 | 0.656 | 16% |
| 200 | 0.425 | 36% |
| 300 | 0.356 | 49% |
| 600 | 0.296 | 69% |
| 900 | 0.283 | 78% |

At 300 K, in W/(m K)
| Mean | Error bar | Along a | Along b | Along c | Mean with 30 nm grains |
| --- | --- | --- | --- | --- | --- |
| 0.36 | ±0.06 | 0.331 | 0.348 | 0.386 | 0.320 |

Sources of the error bar of S3, added in quadrature
| Source | Arithmetic | Change (W/(m K)) |
| --- | --- | --- |
| Mesh, carried on to an endless one | (0.356 − 0.341)/(∛(192/90) − 1) | 0.052 |
| Range of the constants | 0.373 − 0.341 | 0.032 |

Diffusivity κ/C and effusivity √(κC) of S3, from the mean conductivity and the harmonic heat capacity
| T (K) | κ (W/(m K)) | C (MJ/(m³ K)) | Diffusivity (mm²/s) | Effusivity (W √s/(m² K)) |
| --- | --- | --- | --- | --- |
| 100 | 0.656 | 1.04 | 0.630 | 830 |
| 300 | 0.356 | 1.44 | 0.247 | 720 |
| 600 | 0.296 | 1.51 | 0.196 | 670 |

The modes of S3 at 300 K, with medians weighted by the heat carried as particles
| Median frequency (THz) | Speed (km/s) | Lifetime (ps) | Mean free path (nm) |
| --- | --- | --- | --- |
| 0.6 | 1.12 | 4.9 | 5.5 |

Anharmonicity of S3
| T (K) | Width ÷ frequency, capped at 100%, mean by heat capacity | Heat capacity in overdamped modes | Anharmonic share of the rms force |
| --- | --- | --- | --- |
| 100 | 1.9% | 0.0% | 17% |
| 300 | 5.2% | 0.0% | 27% |
| 600 | 10.2% | 0.0% | 40% |

Limits and warnings
The bar is the mean's alone, and covers the mesh and the range of the third-order constants, but those constants weren't tested against DFT for S3. It doesn't cover the harmonic supercell's size, four-phonon scattering, the shift of frequencies with temperature or defects, which may matter more.
The formula for the coherence counts beating within one layer, chain or molecular unit as flow, even where no force joins that unit to the next. So it can overstate the conductivity across weak bonds, and with it the mean, which the bar doesn't cover.
With the force constants interpolated between the supercell's own wave vectors, S3 has imaginary modes down to 0.16i THz, which are left out of any sum that meets them. At q = (−1/14, −1/14, 2/7) in the conventional cell's reciprocal axes, interpolation gives 0.16i THz, and a supercell that holds that wave vector gives 0.26 THz. So that mode is an artefact of the interpolation.
For Pb in S3 48% of the rms force isn't harmonic at 600 K, so that element's motion is rough from there.
No separate long-range electric term is added to the phonons, so the splitting of longitudinal from transverse optical modes is missing at Γ and rough near it.
The values are for a perfect crystal, and assume that the phase survives at each temperature.

Wall time and hardware
The test of anharmonicity, the third-order constants and phono3py's three runs, in the learned potential, for S3 (28 atoms in the cell): 587 s on one H100 and 20 CPU cores, both shared with up to five other calculations.




Further known sources of error: the mesh of k-points or wave vectors.